# Phonons of PbSeO3 in DFT: Ba3Sr2PbSe6O18

Calculated with VASP (r²SCAN+rVV10) and phonopy.

## The displacements

| Run | Atom | Displacement (Å) | Energy above the undisplaced cell (meV) | Restoring force over displacement (eV/Å²) | Electronic steps |
| --- | --- | --- | --- | --- | --- |
| 1 | O 1 | 0.0121 −0.0105 −0.0119 | 3.14 | 15.538 | 9 |
| 2 | O 1 | 0.0121 0.0105 −0.0119 | 1.57 | 6.079 | 9 |
| 3 | O 1 | 0.0131 0.0099 0.0113 | 4.74 | 19.414 | 10 |
| 4 | O 25 | 0.0121 −0.0105 −0.0119 | 1.92 | 10.664 | 9 |
| 5 | O 25 | 0.0131 0.0099 0.0113 | 3.82 | 18.370 | 9 |
| 6 | Se 37 | 0.0121 −0.0105 −0.0119 | 7.09 | 34.805 | 9 |
| 7 | Se 37 | 0.0131 0.0099 0.0113 | 8.12 | 35.903 | 10 |
| 8 | Pb 49 | 0.0121 −0.0105 −0.0119 | 1.69 | 4.995 | 10 |
| 9 | Pb 49 | 0.0131 0.0099 0.0113 | 1.88 | 4.216 | 9 |
| 10 | O 1 | −0.0121 0.0105 0.0119 | 3.92 | 14.661 | 9 |
| 11 | O 1 | −0.0121 −0.0105 0.0119 | 1.85 | 5.954 | 9 |
| 12 | O 1 | −0.0131 −0.0099 −0.0113 | 4.37 | 21.060 | 9 |
| 13 | O 25 | −0.0121 0.0105 0.0119 | 3.31 | 10.389 | 9 |
| 14 | O 25 | −0.0131 −0.0099 −0.0113 | 4.31 | 17.129 | 9 |
| 15 | Se 37 | −0.0121 0.0105 0.0119 | 7.55 | 33.319 | 9 |
| 16 | Se 37 | −0.0131 −0.0099 −0.0113 | 7.35 | 36.372 | 9 |
| 17 | Pb 49 | −0.0121 0.0105 0.0119 | 1.29 | 4.869 | 9 |
| 18 | Pb 49 | −0.0131 −0.0099 −0.0113 | 0.82 | 4.150 | 9 |

## The run that the report quotes

```
DAV:   4    -0.111395258166E+04   -0.33085E-02   -0.94692E-02  1056   0.138E+00    0.527E-01
DAV:   5    -0.111394548496E+04    0.70967E-02   -0.23162E-02   984   0.625E-01    0.702E-02
DAV:   6    -0.111394577202E+04   -0.28706E-03   -0.36336E-03  1016   0.188E-01    0.417E-02
DAV:   7    -0.111394580977E+04   -0.37752E-04   -0.20938E-04  1064   0.654E-02    0.334E-02
DAV:   8    -0.111394580696E+04    0.28068E-05   -0.53537E-05   872   0.363E-02    0.990E-03
DAV:   9    -0.111394580880E+04   -0.18347E-05   -0.12937E-05   608   0.159E-02    0.429E-03
DAV:  10    -0.111394580974E+04   -0.94242E-06   -0.16901E-06   464   0.123E-02
   1 F= -.11139458E+04 E0= -.11139458E+04  d E =-.175161E-61
```

```
  FREE ENERGIE OF THE ION-ELECTRON SYSTEM (eV)
  ---------------------------------------------------
  free  energy   TOTEN  =     -1113.94580974 eV

  energy  without entropy=    -1113.94580974  energy(sigma->0) =    -1113.94580974
 POSITION                                       TOTAL-FORCE (eV/Angst)
 -----------------------------------------------------------------------------------
      8.02207     -0.06787     -1.03288         0.005743     -0.018223     -0.024889
     12.55715     -0.06787     -1.03116         0.000348     -0.019254     -0.029561
      3.48699     -0.06787     -1.03460         0.009748     -0.014395     -0.019978
      8.02207      5.42225     -1.03288         0.008903     -0.005133     -0.019088
     12.55715      5.42225     -1.03116         0.002590     -0.010934     -0.020097
      9.84997     -0.06787     -7.29227         0.006609     -0.013532     -0.011863
      7.41105     -2.81293     -5.22135         0.038609     -0.003755      0.075440
      5.58316      2.67719      1.03805        -0.010169     -0.014902      0.020499
     10.11824      2.67719      1.03977        -0.007463     -0.010375      0.015796
      7.41105      2.67719     -5.22135        -0.000400     -0.022869      0.022804
     11.94613      2.67719     -5.21962        -0.003831     -0.016246      0.017792
     16.48121      2.67719     -5.21790        -0.010974     -0.019827      0.011025
      7.41105      5.55799     -5.22135         0.042278      0.255897      0.270307
     11.94613      5.55799     -5.21962        -0.007749      0.018251      0.021077
     16.48121      5.55799     -5.21790        -0.009645      0.012755      0.015807
      7.41105      0.06787     -5.22135        -0.002958      0.011720      0.019680
     11.94613      0.06787     -5.21962        -0.009965      0.009097      0.016655
     10.11824      5.55799      1.03977        -0.006025      0.014897      0.010230
     14.38504      2.81293     -7.29055         0.009835      0.010479     -0.020220
     12.55715      8.30305     -1.03116         0.001831      0.009249     -0.024724
      9.84997      2.81293     -7.29227         0.006443      0.012779     -0.015041
      8.02207      2.81293     -1.03288         0.005670      0.014501     -0.017782
     12.55715      2.81293     -1.03116         0.001970      0.018538     -0.020134
      3.48699      2.81293     -1.03460         0.008212      0.014136     -0.014841
      6.13651     -1.37253     -2.35452         0.045039      0.000287     -0.017570
     10.67159     -1.37253     -2.35279         0.030078     -0.004427     -0.021018
      8.84370      4.11759      3.90660         0.041298     -0.001371     -0.019887
      6.13651      4.11759     -2.35452         0.044904     -0.001319     -0.012303
     10.67159      4.11759     -2.35279         0.035798      0.004400     -0.018017
     15.20667      4.11759     -2.35107         0.041520      0.002756     -0.018774
      9.29661      6.86265     -3.89971         0.331869      0.028423      0.059917
     13.83169      6.86265     -3.89799        -0.047933      0.000421      0.017487
     11.12451      1.37253    -10.15910        -0.045115      0.003374      0.022702
      9.29661      1.37253     -3.89971        -0.036256     -0.002252      0.018113
     13.83169      1.37253     -3.89799        -0.044402     -0.000470      0.012507
      4.76154      1.37253     -3.90143        -0.042240     -0.003409      0.019107
     13.99428      1.38248    -10.37525        -0.513654     -0.307476     -0.439048
     12.15326      6.86265     -4.12720         0.016425     -0.000972     -0.032396
     16.68834      6.86265     -4.12548         0.009104     -0.000918     -0.024279
      7.61819      1.37253     -4.12893        -0.009114      0.006600     -0.037382
     12.15326      1.37253     -4.12720        -0.000145      0.003002     -0.029098
     10.32537      6.86265      2.13219        -0.002385      0.002998     -0.026771
      7.81494     -1.37253     -2.12530        -0.005397      0.014521      0.041796
      5.98704      4.11759      4.13410         0.014004      0.006287      0.039140
      3.27986     -1.37253     -2.12702         0.002537      0.002217      0.031555
      7.81494      4.11759     -2.12530        -0.006228     -0.009378      0.021915
     12.35002      4.11759     -2.12358         0.009931     -0.004082      0.034804
      9.64283     -1.37253     -8.38469         0.003192     -0.001607      0.027478
      9.90409     -1.37253     -5.00648        -0.019771      0.025589     -0.027483
      8.07620      4.11759      1.25291        -0.025670     -0.000924     -0.009988
      5.36902     -1.37253     -5.00820        -0.027528     -0.007599     -0.012916
      9.90409      4.11759     -5.00648        -0.049080     -0.010143     -0.024518
     14.43917      4.11759     -5.00476        -0.024224     -0.000053     -0.007988
      5.36902      4.11759     -5.00820         0.007760      0.037380     -0.007845
     11.89200      1.37253     -7.50542         0.021419     -0.001105      0.010764
     10.06411      6.86265     -1.24602         0.047018     -0.000185      0.052657
     14.59919      6.86265     -1.24430         0.029793      0.002559      0.015164
      5.52903      1.37253     -1.24775         0.026267      0.001152      0.007774
     10.06411      1.37253     -1.24602         0.032798      0.000932      0.016155
     14.59919      1.37253     -1.24430         0.028778     -0.018062      0.059354
 -----------------------------------------------------------------------------------
    total drift:                                0.000516      0.000026      0.000439
```

## Frequencies at the wave vectors that the supercell holds, in THz

(−0.333, 0.000, −0.333): 0.29i 1.25 1.37 1.64 1.67 2.42 2.79 2.82 3.40 3.51 3.69 4.08 4.22 4.40 4.52 5.02 5.77 6.06 10.11 10.31 10.71 11.54 13.19 14.36 20.45 20.81 21.72 22.85 24.17 24.29

(0.333, 0.500, −0.167): 1.05 1.05 1.60 1.60 2.21 2.21 2.75 2.75 3.15 3.15 3.72 3.72 4.35 4.35 5.40 5.40 5.87 5.87 10.59 10.59 11.48 11.48 13.11 13.11 21.30 21.30 21.82 21.82 24.11 24.11

(0.000, 0.500, 0.500): 1.12 1.12 1.55 1.55 2.19 2.19 2.98 2.98 3.22 3.22 4.16 4.16 4.74 4.74 5.38 5.38 6.70 6.70 10.09 10.09 10.51 10.51 13.59 13.59 21.28 21.28 22.76 22.76 23.66 23.66

Further known sources of error: the electrons' incomplete convergence; the phonons' missing dipole–dipole term.
